# Powder patterns and thermal motion: Hf8GaMo4, polymorph F2

DFT here is VASP in r²SCAN+rVV10.

Hf8GaMo4 is treated as an alloy, with no charges.

Conventional cell of polymorph F2 at 300 K, from DFT's static cell and the learned potential's expansion by zero-point and thermal motion together
Polymorph F2's values are those of ordering F2-1 (C2/m, 26 atoms) alone. It stands for 100% of the weight at 300 K, which is its own and that of any other orderings that weren't calculated and are assigned to it. It is periodic, so disorder among the sites isn't included.
| Space group | a (Å) | b | c | α (°) | β | γ |
| --- | --- | --- | --- | --- | --- | --- |
| C2/m | 17.117 | 3.338 | 17.439 | 90.0 | 90.1 | 90.0 |

Its highest X-ray peaks from 2θ = 3.1° to 70°, simulated for a wavelength of 1.5406 Å and lines 0.12° wide, each given by the reflection that adds the most at its top, and how far the learned potential's own cell would shift that
| h k l | d (Å) | 2θ (°) | Peak's height (highest = 100) | Shift in 2θ (°) |
| --- | --- | --- | --- | --- |
| 4 0 6 | 2.403 | 37.39 | 31 | −0.23 |
| 1 1 −5 | 2.388 | 37.64 | 100 | −0.14 |
| 5 1 1 | 2.367 | 37.98 | 65 | −0.13 |
| 0 2 0 | 1.669 | 54.98 | 12 | −0.13 |
| 4 2 6 | 1.371 | 68.39 | 20 | −0.26 |
| 6 2 −4 | 1.368 | 68.54 | 11 | −0.21 |

Mean square displacements in F2 at 300 K, in the learned potential (Å²)
| Ga | Mo | Hf |
| --- | --- | --- |
| 0.0078 | 0.0049 | 0.0050 |

Limits and warnings
Texture, absorption, anomalous scattering and diffuse scattering are left out.
Each ordering is periodic, so lines that come only from its order would be weaker, broader or absent in a disordered sample.


DFT did not finish relaxing F2, so its peaks' angles, and their shifts in the learned potential's cell, are for a cell that isn't
  at DFT's minimum.